# Excerpts of the DFT runs: TlAgAs3AuO9

Calculated with VASP (r²SCAN+rVV10).

The nominal charges in TlAgAs3AuO9 are Tl +1, Ag +1, As +5, Au +1 and O -2.

VASP, the last line of OSZICAR for every state that had DFT:
polymorph S32, state S32, 30 atoms: 1 F= -.46360028E+03 E0= -.46360028E+03  d E =-.392972E-24
    E0 / atoms = -463.60028 / 30 = -15.45334 eV
polymorph S32, state F3-1, 30 atoms: 1 F= -.46359792E+03 E0= -.46359792E+03  d E =-.135731E-89
    E0 / atoms = -463.59792 / 30 = -15.45326 eV
polymorph S32, state F3-2, 30 atoms: 1 F= -.46349194E+03 E0= -.46349194E+03  d E =-.914676E-49
    E0 / atoms = -463.49194 / 30 = -15.44973 eV
polymorph S47, state S47, 60 atoms: 1 F= -.92660916E+03 E0= -.92660916E+03  d E =-.111428E-11
    E0 / atoms = -926.60916 / 60 = -15.44349 eV
polymorph S50, state S50, 60 atoms: 1 F= -.92659694E+03 E0= -.92659694E+03  d E =-.150950E-34
    E0 / atoms = -926.59694 / 60 = -15.44328 eV
polymorph S49, state S49, 60 atoms: 1 F= -.92659334E+03 E0= -.92659334E+03  d E =-.120593E-11
    E0 / atoms = -926.59334 / 60 = -15.44322 eV
polymorph S61, state S61, 60 atoms: 1 F= -.92654157E+03 E0= -.92654157E+03  d E =-.304858E-29
    E0 / atoms = -926.54157 / 60 = -15.44236 eV
polymorph F1, state F1-1, 60 atoms: 1 F= -.92650780E+03 E0= -.92650780E+03  d E =-.246462E-28
    E0 / atoms = -926.50780 / 60 = -15.44180 eV
polymorph F1, state F1-4, 60 atoms: 1 F= -.92648637E+03 E0= -.92648637E+03  d E =-.270083E-22
    E0 / atoms = -926.48637 / 60 = -15.44144 eV
polymorph F2, state F2-10, 60 atoms: 1 F= -.92645539E+03 E0= -.92645539E+03  d E =-.381767-128
    E0 / atoms = -926.45539 / 60 = -15.44092 eV
polymorph F2, state F2-7, 60 atoms: 1 F= -.92640534E+03 E0= -.92640534E+03  d E =-.782241E-31
    E0 / atoms = -926.40534 / 60 = -15.44009 eV
polymorph F1-8, state F1-8, 60 atoms: 1 F= -.92636376E+03 E0= -.92636376E+03  d E =-.971966E-40
    E0 / atoms = -926.36376 / 60 = -15.43940 eV
polymorph F2, state F2-24, 60 atoms: 1 F= -.92631067E+03 E0= -.92631067E+03  d E =-.135914-113
    E0 / atoms = -926.31067 / 60 = -15.43851 eV
polymorph F1, state F1-25, 60 atoms: 1 F= -.92618228E+03 E0= -.92618228E+03  d E =-.361170E-16
    E0 / atoms = -926.18228 / 60 = -15.43637 eV
polymorph F1, state F1-50, 60 atoms: 1 F= -.92597896E+03 E0= -.92597896E+03  d E =-.138931E-32
    E0 / atoms = -925.97896 / 60 = -15.43298 eV
polymorph F2, state F2-82, 60 atoms: 1 F= -.92586480E+03 E0= -.92586480E+03  d E =-.380870E-17
    E0 / atoms = -925.86480 / 60 = -15.43108 eV
polymorph F1, state F1-SQS, 60 atoms: 1 F= -.92279133E+03 E0= -.92279133E+03  d E =-.369274E-63
    E0 / atoms = -922.79133 / 60 = -15.37986 eV
polymorph S1767, state S1767, 15 atoms: 1 F= -.23026646E+03 E0= -.23026646E+03  d E =-.636873E-38
    E0 / atoms = -230.26646 / 15 = -15.35110 eV
The same for the competing phases that are in no reaction up to 1200 K:
AgAu, 2 atoms: 1 F= -.68357390E+02 E0= -.68356212E+02  d E =-.235637E-02
    E0 / atoms = -68.35621 / 2 = -34.17811 eV
AsO4Tl3 (a lone molecule), 8 atoms: 1 F= -.20108835E+03 E0= -.20108835E+03  d E =-.574413E-37
    E0 / atoms = -201.08835 / 8 = -25.13604 eV

VASP's OSZICAR for state S32:
       N       E                     dE             d eps       ncg     rms          rms(c)
DAV:   1    -0.463574404587E+03   -0.46357E+03   -0.68896E+00  7720   0.219E+01    0.555E+00
DAV:   2    -0.463594923483E+03   -0.20519E-01   -0.11139E+00  8296   0.108E+01    0.440E+00
DAV:   3    -0.463596297287E+03   -0.13738E-02   -0.14344E-01  8824   0.365E+00    0.187E+00
DAV:   4    -0.463599049305E+03   -0.27520E-02   -0.37117E-02  8888   0.185E+00    0.173E-01
DAV:   5    -0.463599622286E+03   -0.57298E-03   -0.10662E-02  7688   0.132E+00    0.719E-02
DAV:   6    -0.463599892926E+03   -0.27064E-03   -0.31699E-03  8840   0.575E-01    0.333E-02
DAV:   7    -0.463600232131E+03   -0.33921E-03   -0.32639E-03  8160   0.318E-01    0.216E-02
DAV:   8    -0.463600258346E+03   -0.26215E-04   -0.22789E-04  5784   0.143E-01    0.921E-03
DAV:   9    -0.463600276346E+03   -0.18000E-04   -0.13275E-04  4984   0.802E-02    0.912E-03
DAV:  10    -0.463600283984E+03   -0.76375E-05   -0.74264E-05  5176   0.450E-02
   1 F= -.46360028E+03 E0= -.46360028E+03  d E =-.392972E-24

VASP's OUTCAR for state S32, positions and forces, with the atoms in the order O O O O O O O O O O O O O O O O O O As As As As As As Ag Ag Au Au Tl Tl:
 POSITION                                       TOTAL-FORCE (eV/Angst)
 -----------------------------------------------------------------------------------
     -4.77072     -0.00000     -2.17780         0.004951      0.000000      0.006455
     -0.19046     -2.64208     -2.03195         0.004660     -0.003479     -0.001902
     -2.67517     -1.62221     -2.08248         0.001748      0.002308      0.003133
     -3.53262      0.00000     -4.16974         0.003584      0.000000      0.006721
     -5.69584      1.58867     -4.23711        -0.004660     -0.003479      0.001902
     -0.77369     -1.63641     -4.09399        -0.000906      0.005590     -0.005567
     -2.35367     -4.23075     -2.09931        -0.003584     -0.000000     -0.006721
     -5.11261     -2.59434     -2.17507         0.000906     -0.005590      0.005567
     -0.19046     -5.81942     -2.03195         0.004660      0.003479     -0.001902
     -1.11558     -4.23075     -4.09126        -0.004951     -0.000000     -0.006455
     -3.21113     -2.60854     -4.18657        -0.001748     -0.002308     -0.003133
     -5.69584     -1.58867     -4.23711        -0.004660      0.003479      0.001902
      0.14530      0.00000     -2.07812         0.000312      0.000000      0.003397
     -2.67517      1.62221     -2.08248         0.001748     -0.002308      0.003133
     -5.11261      2.59434     -2.17507         0.000906      0.005590      0.005567
     -6.03160     -4.23075     -4.19093        -0.000312     -0.000000     -0.003397
     -0.77369     -6.82510     -4.09399        -0.000906     -0.005590     -0.005567
     -3.21113     -5.85297     -4.18657        -0.001748      0.002308     -0.003133
     -4.13851     -1.43061     -3.16221        -0.010577     -0.005078      0.000218
     -4.13851      1.43061     -3.16221        -0.010577      0.005078      0.000218
     -1.74779     -5.66137     -3.10684         0.010577     -0.005078     -0.000218
     -1.74779     -2.80014     -3.10684         0.010577      0.005078     -0.000218
      0.72777     -1.38418     -3.12241        -0.000000     -0.005489     -0.000000
      0.72777     -7.07733     -3.12241        -0.000000      0.005489      0.000000
     -4.88692     -0.00000     -0.05219        -0.008136     -0.000000     -0.012521
     -0.99937     -4.23075     -6.21686         0.008136      0.000000      0.012521
      0.00000     -2.66321     -0.00000        -0.000000      0.004924      0.000000
      0.00000     -5.79829     -0.00000        -0.000000     -0.004924     -0.000000
     -3.98131     -4.23075     -6.11653        -0.012842     -0.000000     -0.002972
     -1.90498     -0.00000     -0.15253         0.012842      0.000000      0.002972
 -----------------------------------------------------------------------------------
    total drift:                               -0.000000      0.000000     -0.000000
